# A search for the easiest hydrolysis for S2: LuTa3SeBr22

Its self-consistent runs, the preliminary ones and those for corrections included. Energies and band edges depend on the cutoff and k-points, and different programs and functionals share no zero
| Program | Functional | Cutoff (eV) | Cell | Å³/atom | k-points | Energy (eV) | Pressure (GPa) | Largest force (eV/Å) |
| --- | --- | --- | --- | --- | --- | --- | --- | --- |
| VASP | r2scan+rvv10 (spin) | 500 | Lu2Br6 | 36.146 | 10 | −169.46352 |  | 0.1085 |
| VASP | r2scan+rvv10 | 600 | Lu2Br6 | 32.996 | 7 | −169.54857 | −0.035 | 0.0069 |
| VASP | r2scan+rvv10 | 600 | Lu2Br6 | 32.996 | 33 | −169.54949 | −0.031 | 0.0065 |
| VASP | r2scan+rvv10 (spin) | 500 | Ta8Br40 | 34.390 | 3 | −978.43692 |  | 0.1419 |
| VASP | r2scan+rvv10 | 600 | Ta8Br40 | 30.998 | 3 | −979.00164 | 0.004 | 0.0245 |
| VASP | r2scan+rvv10 | 600 | Ta8Br40 | 30.998 | 8 | −979.00686 | 0.014 | 0.0259 |
| VASP | r2scan+rvv10 (spin) | 500 | Ta2Se2Br18 | 34.907 | 4 | −378.96340 |  | 0.1740 |
| VASP | r2scan+rvv10 | 600 | Ta2Se2Br18 | 31.368 | 4 | −379.28175 | 0.017 | 0.0151 |
| VASP | r2scan+rvv10 | 600 | Ta2Se2Br18 | 31.368 | 15 | −379.28895 | 0.024 | 0.0167 |
| VASP | r2scan+rvv10 | 600 | O1H2 | 650.000 | 1 | −15.06426 | −0.002 | 0.0012 |
| VASP | r2scan+rvv10 | 600 | H1Br1 | 975.000 | 1 | −16.70240 | −0.000 | 0.0005 |
| VASP | r2scan+rvv10 (spin) | 500 | Ta4Br12O4 | 28.256 | 6 | −415.60843 |  | 0.1137 |
| VASP | r2scan+rvv10 | 600 | Ta4Br12O4 | 25.947 | 4 | −415.78289 | −0.006 | 0.0070 |
| VASP | r2scan+rvv10 | 600 | Ta4Br12O4 | 25.947 | 12 | −415.80062 | −0.014 | 0.0114 |
| VASP | r2scan+rvv10 (spin) | 500 | Se8Br32 | 36.226 | 3 | −536.85708 |  | 0.2259 |
| VASP | r2scan+rvv10 | 600 | Se8Br32 | 30.929 | 2 | −537.73955 | −0.013 | 0.0204 |
| VASP | r2scan+rvv10 | 600 | Se8Br32 | 30.929 | 8 | −537.76559 | −0.007 | 0.0192 |
